# A search for the first reaction for S2: Sr3V5F26

Its self-consistent runs, the preliminary ones and those for corrections included. Energies and band edges depend on the cutoff and k-points, and different programs and functionals share no zero
| Program | Functional | Cutoff (eV) | Cell | Å³/atom | k-points | Energy (eV) | Pressure (GPa) | Largest force (eV/Å) |
| --- | --- | --- | --- | --- | --- | --- | --- | --- |
| VASP | r2scan+rvv10 (spin) | 500 | V2F8 | 12.833 | 16 | −85.36349 |  | 0.4376 |
| VASP | r2scan+rvv10 (spin) | 600 | V2F8 | 11.940 | 10 | −85.44830 | 0.028 | 0.0085 |
| VASP | r2scan+rvv10 | 500 | V2F8 | 11.940 | 16 | −84.23731 |  | 0.2107 |
| VASP | r2scan+rvv10 (spin) | 500 | V2F8 | 11.940 | 16 | −85.43531 |  | 0.0118 |
| VASP | r2scan+rvv10 (spin) | 500 | V2F8 | 11.940 | 16 | −85.44695 |  | 0.0306 |
| VASP | r2scan+rvv10 (spin) | 500 | V4F16 | 11.940 | 8 | −170.87927 |  | 0.0228 |
| VASP | r2scan+rvv10 (spin) | 500 | V2F8 | 11.940 | 16 | −85.42981 |  | 0.0278 |
| VASP | r2scan+rvv10 (spin) | 500 | V4F16 | 11.940 | 8 | −170.90256 |  | 0.0377 |
| VASP | r2scan+rvv10 (spin) | 500 | V4F16 | 11.940 | 10 | −170.87144 |  | 0.0353 |
| VASP | r2scan+rvv10 (spin) | 500 | V2F8 | 11.940 | 16 | −85.43473 |  | 0.0121 |
| VASP | r2scan+rvv10 (spin) | 600 | V4F16 | 11.940 | 30 | −170.92324 | −0.016 | 0.0388 |
| VASP | r2scan+rvv10 (spin) | 500 | Sr1V1F6 | 12.629 | 12 | −81.25914 |  | 0.1935 |
| VASP | r2scan+rvv10 (spin) | 600 | Sr1V1F6 | 12.429 | 12 | −81.28409 | −0.035 | 0.0107 |
| VASP | r2scan+rvv10 (spin) | 600 | Sr1V1F6 | 12.429 | 60 | −81.28407 | 0.029 | 0.0108 |
| VASP | r2scan+rvv10 | 500 | Sr1V1F6 | 12.429 | 17 | −80.59653 |  | 0.1097 |
| VASP | r2scan+rvv10 (spin) | 500 | Sr1V1F6 | 12.429 | 17 | −81.26892 |  | 0.0099 |
| VASP | r2scan+rvv10 (spin) | 500 | Sr2V2F12 | 12.429 | 10 | −162.53605 |  | 0.0127 |
| VASP | r2scan+rvv10 (spin) | 500 | Sr2V2F12 | 12.429 | 24 | −162.54084 |  | 0.0145 |
| VASP | r2scan+rvv10 (spin) | 500 | Sr1V1F6 | 12.429 | 23 | −81.26947 |  | 0.0100 |
| VASP | r2scan+rvv10 (spin) | 600 | Sr1V1F6 | 12.429 | 38 | −81.28400 | 0.035 | 0.0108 |
| VASP | r2scan+rvv10 (spin) | 500 | V1Pt8 | 15.019 | 9 | −426.84029 |  | 0.0310 |
| VASP | r2scan+rvv10 (spin) | 600 | V1Pt8 | 14.877 | 15 | −426.93960 | 0.015 | 0.0034 |
| VASP | r2scan+rvv10 | 500 | V1Pt8 | 14.877 | 29 | −426.87854 |  | 0.2198 |
| VASP | r2scan+rvv10 (spin) | 500 | V1Pt8 | 14.877 | 29 | −426.88487 |  | 0.1753 |
| VASP | r2scan+rvv10 (spin) | 500 | V1Pt8 | 14.877 | 29 | −426.88488 |  | 0.1744 |
| VASP | r2scan+rvv10 (spin) | 500 | V2Pt16 | 14.877 | 34 | −853.65144 |  | 0.1942 |
| VASP | r2scan+rvv10 (spin) | 500 | V1Pt8 | 14.877 | 31 | −426.82403 |  | 0.2306 |
| VASP | r2scan+rvv10 (spin) | 500 | V1Pt8 | 14.877 | 31 | −426.82402 |  | 0.2256 |
| VASP | r2scan+rvv10 (spin) | 500 | V2Pt16 | 14.877 | 18 | −853.75959 |  | 0.1687 |
| VASP | r2scan+rvv10 (spin) | 500 | V2Pt16 | 14.877 | 28 | −853.64579 |  | 0.2243 |
| VASP | r2scan+rvv10 (spin) | 600 | V1Pt8 | 14.877 | 42 | −426.94877 | −0.640 | 0.1692 |
| VASP | r2scan+rvv10 (spin) | 600 | V1Pt8 | 14.877 | 42 | −426.94876 | −0.644 | 0.1695 |
| VASP | r2scan+rvv10 (spin) | 600 | V1Pt8 | 14.842 | 42 | −426.95603 | −0.003 | 0.0117 |
| VASP | r2scan+rvv10 (spin) | 500 | Sr1Pt1F6 | 12.808 | 12 | −108.79238 |  | 0.0604 |
| VASP | r2scan+rvv10 | 600 | Sr1Pt1F6 | 12.469 | 12 | −108.79822 | 0.003 | 0.0025 |
| VASP | r2scan+rvv10 | 600 | Sr1Pt1F6 | 12.469 | 46 | −108.79825 | 0.077 | 0.0023 |
| VASP | r2scan+rvv10 (spin) | 500 | V8F40 | 13.393 | 5 | −380.37592 |  | 0.5050 |
| VASP | r2scan+rvv10 | 600 | V8F40 | 12.937 | 4 | −380.45034 | 0.000 | 0.0151 |
| VASP | r2scan+rvv10 | 600 | V8F40 | 12.937 | 15 | −380.45260 | 0.008 | 0.0147 |
